# A search for the easiest hydrolysis for S1: In2Ni3Si3

Its self-consistent runs, the preliminary ones and those for corrections included. Energies and band edges depend on the cutoff and k-points, and different programs and functionals share no zero
| Program | Functional | Cutoff (eV) | Cell | Å³/atom | k-points | Energy (eV) | Pressure (GPa) | Largest force (eV/Å) |
| --- | --- | --- | --- | --- | --- | --- | --- | --- |
| VASP | r2scan+rvv10 (spin) | 500 | Si4Ni4 | 11.892 | 16 | −88.05225 |  | 0.0260 |
| VASP | r2scan+rvv10 | 600 | Si4Ni4 | 11.825 | 24 | −88.18248 | 0.073 | 0.0038 |
| VASP | r2scan+rvv10 (spin) | 500 | Si4Ni4 | 11.825 | 54 | −88.06355 |  | 0.0256 |
| VASP | r2scan+rvv10 | 500 | Si4Ni4 | 11.825 | 54 | −88.06354 |  | 0.0236 |
| VASP | r2scan+rvv10 | 600 | Si4Ni4 | 11.825 | 100 | −88.18128 | −0.004 | 0.0199 |
| VASP | r2scan+rvv10 | 600 | O1H2 | 650.000 | 1 | −15.06425 | −0.002 | 0.0013 |
| VASP | r2scan+rvv10 | 600 | O1H2 | 650.000 | 1 | −15.06427 | −0.002 | 0.0012 |
| VASP | r2scan+rvv10 | 600 | Si1H4 | 390.000 | 1 | −22.16241 | −0.004 | 0.0018 |
| VASP | r2scan+rvv10 (spin) | 500 | Si4Ni8 | 10.653 | 12 | −140.03429 |  | 0.0586 |
| VASP | r2scan+rvv10 | 600 | Si4Ni8 | 10.550 | 20 | −140.28845 | 0.010 | 0.0173 |
| VASP | r2scan+rvv10 (spin) | 500 | Si4Ni8 | 10.550 | 45 | −140.06156 |  | 0.0240 |
| VASP | r2scan+rvv10 | 500 | Si4Ni8 | 10.550 | 45 | −140.06154 |  | 0.0239 |
| VASP | r2scan+rvv10 | 600 | Si4Ni8 | 10.550 | 75 | −140.28945 | −0.022 | 0.0149 |
| VASP | r2scan+rvv10 (spin) | 500 | Si3O6 | 12.652 | 13 | −88.07432 |  | 0.0494 |
| VASP | r2scan+rvv10 | 600 | Si3O6 | 12.206 | 7 | −88.09408 | −0.076 | 0.0245 |
| VASP | r2scan+rvv10 | 600 | Si3O6 | 12.206 | 27 | −88.09413 | −0.072 | 0.0242 |
| VASP | r2scan+rvv10 (spin) | 500 | In14Ni6 | 19.458 | 4 | −389.22349 |  | 0.0484 |
| VASP | r2scan+rvv10 | 600 | In14Ni6 | 19.078 | 4 | −389.43454 | 0.131 | 0.0036 |
| VASP | r2scan+rvv10 (spin) | 500 | In14Ni6 | 19.078 | 8 | −388.93519 |  | 0.0643 |
| VASP | r2scan+rvv10 | 500 | In14Ni6 | 19.078 | 8 | −388.93520 |  | 0.0660 |
| VASP | r2scan+rvv10 | 600 | In14Ni6 | 19.078 | 10 | −389.12701 | 0.181 | 0.0627 |
